# Powder patterns and thermal motion: TaTi4NbVPS16Cl4, polymorph S42

DFT here is VASP in r²SCAN+rVV10.

The nominal charges in TaTi4NbVPS16Cl4 are Ta +5, Ti +4, Nb +5, V +5, P +5, S -2 and Cl -1.

Conventional cell of polymorph S42 at 300 K, from DFT's static cell and the learned potential's expansion by zero-point and thermal motion together
| Space group | a (Å) | b | c | α (°) | β | γ |
| --- | --- | --- | --- | --- | --- | --- |
| P1 | 6.830 | 10.585 | 16.020 | 82.2 | 90.0 | 90.0 |

Its highest X-ray peaks from 2θ = 3.1° to 70°, simulated for a wavelength of 1.5406 Å and lines 0.12° wide, each given by the reflection that adds the most at its top, and how far the learned potential's own cell would shift that
| h k l | d (Å) | 2θ (°) | Peak's height (highest = 100) | Shift in 2θ (°) |
| --- | --- | --- | --- | --- |
| 0 1 1 | 9.354 | 9.45 | 36 | 0.04 |
| 0 1 −1 | 8.248 | 10.72 | 47 | 0.12 |
| 0 0 2 | 7.935 | 11.14 | 53 | 0.11 |
| 0 2 0 | 5.243 | 16.90 | 62 | 0.12 |
| 2 −1 3 | 2.717 | 32.93 | 100 | 0.22 |
| 2 −3 3 | 2.142 | 42.16 | 30 | 0.35 |

Mean square displacements in S42 at 300 K, in the learned potential (Å²)
| P | S | Cl | Ti | V | Nb | Ta |
| --- | --- | --- | --- | --- | --- | --- |
| 0.0111 | 0.0099 | 0.0117 | 0.0084 | 0.0087 | 0.0071 | 0.0070 |

Limits and warnings
Texture, absorption, anomalous scattering and diffuse scattering are left out.
The neutron pattern is the nuclei's alone, with no magnetic lines.
No separate long-range electric term is added to the phonons, so the splitting of longitudinal from transverse optical modes is missing at Γ and rough near it.


DFT did not finish relaxing S42, so its peaks' angles, and their shifts in the learned potential's cell, are for a cell that isn't
  at DFT's minimum.